# Excerpts of the DFT runs: Hf8GaMo4

Calculated with VASP (r²SCAN+rVV10).

Hf8GaMo4 is treated as an alloy, with no charges.

VASP, the last line of OSZICAR for every state that had DFT:
polymorph F3, state F3-1, 52 atoms: 1 F= -.19975163E+04 E0= -.19974118E+04  d E =-.209058E+00
    E0 / atoms = -1997.41180 / 52 = -38.41177 eV
polymorph S5, state S5, 39 atoms: 1 F= -.14980908E+04 E0= -.14980054E+04  d E =-.170618E+00
    E0 / atoms = -1498.00540 / 39 = -38.41039 eV
polymorph F1, state F1-1, 26 atoms: 1 F= -.99869668E+03 E0= -.99864400E+03  d E =-.105369E+00
    E0 / atoms = -998.64400 / 26 = -38.40938 eV
polymorph F1, state F1-12, 52 atoms: 1 F= -.19971522E+04 E0= -.19970596E+04  d E =-.185303E+00
    E0 / atoms = -1997.05960 / 52 = -38.40499 eV
polymorph F2, state F2-1, 26 atoms: 1 F= -.99856925E+03 E0= -.99850947E+03  d E =-.119552E+00
    E0 / atoms = -998.50947 / 26 = -38.40421 eV
polymorph F1, state F1-5, 52 atoms: 1 F= -.19970973E+04 E0= -.19970005E+04  d E =-.193546E+00
    E0 / atoms = -1997.00050 / 52 = -38.40386 eV
polymorph F1, state F1-27, 52 atoms: 1 F= -.19969113E+04 E0= -.19968077E+04  d E =-.207121E+00
    E0 / atoms = -1996.80770 / 52 = -38.40015 eV
polymorph F2, state F2-41, 52 atoms: 1 F= -.19965378E+04 E0= -.19964214E+04  d E =-.232706E+00
    E0 / atoms = -1996.42140 / 52 = -38.39272 eV
polymorph F2, state F2-183, 52 atoms: 1 F= -.19962393E+04 E0= -.19961194E+04  d E =-.239819E+00
    E0 / atoms = -1996.11940 / 52 = -38.38691 eV
polymorph F2, state F2-354, 52 atoms: 1 F= -.19960861E+04 E0= -.19959802E+04  d E =-.211731E+00
    E0 / atoms = -1995.98020 / 52 = -38.38423 eV
polymorph F2, state F2-492, 52 atoms: 1 F= -.19954884E+04 E0= -.19953629E+04  d E =-.251034E+00
    E0 / atoms = -1995.36290 / 52 = -38.37236 eV
polymorph F1, state F1-SQS, 52 atoms: 1 F= -.19946123E+04 E0= -.19945038E+04  d E =-.217147E+00
    E0 / atoms = -1994.50380 / 52 = -38.35584 eV
The same for the competing phases that are in no reaction up to 1200 K:
Ga3Hf5, 16 atoms: 1 F= -.54943014E+03 E0= -.54939283E+03  d E =-.746292E-01
    E0 / atoms = -549.39283 / 16 = -34.33705 eV

VASP's OSZICAR for state F3-1:
       N       E                     dE             d eps       ncg     rms          rms(c)
DAV:   1     0.987832937923E+04    0.98783E+04   -0.40643E+05 20140   0.212E+03
DAV:   2    -0.443507874545E+03   -0.10322E+05   -0.10008E+05 28516   0.911E+02
DAV:   3    -0.211897426075E+04   -0.16755E+04   -0.16167E+04 30194   0.353E+02
DAV:   4    -0.227431927795E+04   -0.15535E+03   -0.14415E+03 33152   0.110E+02
DAV:   5    -0.229047423239E+04   -0.16155E+02   -0.14795E+02 32896   0.270E+01
DAV:   6    -0.229309815329E+04   -0.26239E+01   -0.24754E+01 35584   0.804E+00    0.520E+02
DAV:   7    -0.200059567125E+04    0.29250E+03   -0.14742E+02 29392   0.394E+01    0.321E+02
DAV:   8    -0.206870776353E+04   -0.68112E+02   -0.35799E+02 30848   0.311E+01    0.535E+01
DAV:   9    -0.199382166458E+04    0.74886E+02   -0.26090E+02 31824   0.518E+01    0.170E+01
DAV:  10    -0.199852377193E+04   -0.47021E+01   -0.61796E+01 29112   0.172E+01    0.482E+01
DAV:  11    -0.199738484438E+04    0.11389E+01   -0.72135E+00 30312   0.757E+00    0.211E+01
DAV:  12    -0.199755857271E+04   -0.17373E+00   -0.13735E+00 32392   0.206E+00    0.238E+01
DAV:  13    -0.199757171432E+04   -0.13142E-01   -0.16754E-01 31296   0.777E-01    0.122E+01
DAV:  14    -0.199752827303E+04    0.43441E-01   -0.26063E-01 30544   0.113E+00    0.398E+00
DAV:  15    -0.199751669203E+04    0.11581E-01   -0.66058E-02 33200   0.654E-01    0.520E+00
DAV:  16    -0.199751753059E+04   -0.83855E-03   -0.13386E-02 30128   0.315E-01    0.257E+00
DAV:  17    -0.199751697615E+04    0.55444E-03   -0.35469E-03 32352   0.162E-01    0.191E+00
DAV:  18    -0.199751633771E+04    0.63843E-03   -0.44254E-03 30976   0.166E-01    0.116E+00
DAV:  19    -0.199751638328E+04   -0.45561E-04   -0.17712E-03 29240   0.120E-01    0.299E-01
DAV:  20    -0.199751633594E+04    0.47336E-04   -0.28668E-04 22296   0.599E-02    0.226E-01
DAV:  21    -0.199751629064E+04    0.45296E-04   -0.65101E-05 20520   0.297E-02    0.294E-01
DAV:  22    -0.199751627906E+04    0.11579E-04   -0.12027E-04 22096   0.386E-02
   1 F= -.19975163E+04 E0= -.19974118E+04  d E =-.209058E+00

VASP's OUTCAR for state F3-1, positions and forces, with the atoms in the order Ga Ga Ga Ga Mo Mo Mo Mo Mo Mo Mo Mo Mo Mo Mo Mo Mo Mo Mo Mo Hf Hf Hf Hf Hf Hf Hf Hf Hf Hf Hf Hf Hf Hf Hf Hf Hf Hf Hf Hf Hf Hf Hf Hf Hf Hf Hf Hf Hf Hf Hf Hf:
 POSITION                                       TOTAL-FORCE (eV/Angst)
 -----------------------------------------------------------------------------------
      1.03577      4.04556      5.17365        -0.001896     -0.003836     -0.001500
      5.62010      3.43833      7.75677         0.001130      0.000406      0.002774
      1.03335      2.82735     10.34661        -0.000145     -0.003342     -0.007123
      5.62343      4.65557      2.58395        -0.004127      0.000922      0.002448
      0.77405     10.22975      1.28991        -0.004848      0.010279      0.000046
      3.08376      9.31895      5.17773         0.004416     -0.005534      0.001108
      0.77238      9.62340      3.89169        -0.005189     -0.008439      0.004001
      1.17533      4.65945      2.58874        -0.027287      0.009541      0.011267
      5.35782      9.62077      3.87670        -0.000685      0.010690     -0.002450
      7.66825      8.70640      7.76327         0.005300      0.002228     -0.006453
      5.35648      9.01472      6.47829        -0.007299     -0.008428      0.003834
      5.75999      4.06119      5.17489        -0.034070      0.000814      0.009743
      0.77101      9.01186      6.46265        -0.006347      0.010287     -0.002671
      3.08122      8.10069     10.35044         0.003959     -0.001184      0.001097
      0.76977      8.40514      9.06437        -0.006504     -0.006178      0.002705
      1.17317      3.43971      7.76204        -0.033700      0.014030      0.000145
      5.35560      8.40429      9.04939        -0.002316      0.001934     -0.004331
      7.67101      9.92451      2.59061         0.004063      0.000206     -0.005350
      5.35911     10.23390      1.30588        -0.006312     -0.015984      0.002970
      5.75773      2.84686     10.34762        -0.032988     -0.010357      0.018327
      0.02203      1.99692      3.22313         0.009703      0.016814      0.007720
      1.57168      1.34149      5.78503         0.017558      0.044310      0.022218
      0.00698      7.31230      1.94442        -0.000889     -0.010899     -0.011280
      3.04376      8.48062      2.24786         0.001569     -0.082868      0.000545
      3.39428      3.55606      3.73687        -0.019992     -0.053709      0.039795
      3.05967      0.82995      2.92469         0.002772      0.080879     -0.003703
      1.55727      6.75677      4.56236         0.020603     -0.041532     -0.024267
      3.39262      4.53549      6.60369         0.003351      0.046088     -0.047609
      4.60842      1.38889      5.81022        -0.005859      0.016502      0.011103
      6.15567      0.73437      8.37418         0.021422      0.040741      0.014393
      4.58891      6.70388      4.53157         0.014336     -0.012031     -0.007556
      7.62740      7.86590      4.83343         0.007858     -0.082084      0.002114
      7.97159      2.94249      6.31462         0.006039     -0.045664      0.047382
      7.64396      0.21464      5.50955         0.002395      0.090723      0.003977
      6.14210      6.14954      7.15002         0.017161     -0.047696     -0.025115
      7.98431      3.92292      9.18142        -0.014131      0.050480     -0.048236
      0.01880      0.77862      8.39589         0.011914      0.017340      0.006432
      1.57485      2.55919      0.61287         0.013100      0.051961      0.020792
      0.00447      6.09412      7.11732        -0.002158     -0.010977     -0.013145
      3.04152      7.26404      7.42061         0.001075     -0.096550     -0.001872
      3.39223      2.33836      8.91013        -0.020621     -0.056064      0.037316
      3.05639     -0.38784      8.09740         0.005767      0.086674     -0.001800
      1.55455      5.53811      9.73395         0.024751     -0.037778     -0.018417
      3.39603      5.75263      1.43124         0.003441      0.050142     -0.051394
      4.61043      2.60895      0.63691         0.001398      0.007638      0.017091
      6.15868      1.95155      3.20026         0.019421      0.042476      0.020118
      4.58724      5.48855      9.70370         0.006646     -0.023823     -0.001160
      7.62422      6.64847     10.00619         0.011261     -0.086051      0.000029
      7.97500      4.16214      1.14183        -0.001053     -0.053477      0.045890
      7.64803      1.43334      0.33772        -0.003842      0.091658     -0.001233
      6.14474      7.36779      1.97841         0.016613     -0.045236     -0.026371
      7.98647      5.13997      4.00934        -0.016763      0.053959     -0.044348
 -----------------------------------------------------------------------------------
    total drift:                                0.005632     -0.007351      0.016588
